# The study of self-trapping for F1-3: KTl2Zn12Ag6Au3F36

Its other runs
| Program | Run | Functional | Cutoff or basis | Atoms | k-mesh | Energy (eV) | Levels round the gap (eV) |
| --- | --- | --- | --- | --- | --- | --- | --- |
| VASP | supercell | pbesol | 300 eV | 120 | one point | −468.30124 | 2.115 2.133 3.559 3.729 |
| VASP | supercell | r2scan+rvv10 | 420 eV | 120 | one point | −1435.30413 | 1.837 1.854 3.737 3.910 |
| VASP | supercell distorted for a carrier | pbesol | 300 eV | 120 | one point | −467.33100 | 2.355 2.378 2.688 3.753 |
| VASP | supercell distorted for a carrier | pbesol | 300 eV | 120 | one point | −467.51644 | 1.787 2.245 2.511 3.486 |
| VASP | supercell distorted for a carrier | pbesol | 300 eV | 120 | one point | −467.87532 | 1.834 1.884 3.126 3.532 |
| VASP | supercell distorted for a carrier | pbesol | 300 eV | 120 | one point | −467.47459 | 1.783 2.241 2.468 3.514 |
| VASP | supercell distorted for a carrier | pbesol | 300 eV | 120 | one point | −467.47595 | 1.792 2.254 2.460 3.482 |
| VASP | supercell distorted for a carrier | r2scan+rvv10 | 420 eV | 120 | one point | −1434.33715 | 1.460 1.971 2.359 3.522 |
| VASP | supercell distorted for a carrier | r2scan+rvv10 | 420 eV | 120 | one point | −1434.31986 | 1.455 1.963 2.334 3.532 |
| VASP | supercell distorted for a carrier | r2scan+rvv10 | 420 eV | 120 | one point | −1434.29749 | 1.449 1.973 2.309 3.545 |
| VASP | supercell | pbesol | 300 eV | 120 | one point | −468.30113 | 2.108 2.128 3.555 3.726 |
| VASP | supercell | pbesol | 300 eV | 120 | one point | −468.30005 | 2.105 2.132 3.555 3.725 |
| VASP | supercell | pbesol | 300 eV | 120 | one point | −468.30238 | 2.103 2.127 3.555 3.727 |
